# Excerpts of the magnetic runs: K5Mn5Se3Br9 (part 4 of 5)

These runs are our DFT code's, and start from VASP's structure. Unless another functional is named they are based on r²SCAN, with a Hubbard U where the polymorph has one.

The nominal charges in K5Mn5Se3Br9 are K +1, Mn +2, Se -2 and Br -1.

The order that is called the lowest from here on, polymorph S16
uuuddddduu in 101/010/002

Heisenberg fit, E = −Σ J s·s′ over pairs of unit spins within 8.75 Å, polymorph S16: 55 orders, rms energy 59.657 meV, rms miss of an order that is left out 2.570 meV
pair   distance (Å)  pairs a cell  J (meV)         error (meV)
Mn–Mn  4.01–4.01     2             -5.157          0.287
Mn–Mn  4.15–4.15     5             -4.774          0.066
Mn–Mn  4.18–4.18     2             -5.736          0.275
Mn–Mn  4.29–4.29     2             -3.202          0.266
Mn–Mn  5.06–5.06     1             -1.371          0.322
Mn–Mn  5.23–5.23     1             -2.686          0.318
Mn–Mn  6.55–6.55     2             -0.061          0.151
Mn–Mn  6.61–6.61     1             -0.109          0.235
Mn–Mn  6.68–6.68     2             -0.096          0.148
Mn–Mn  6.86–6.86     1             not determined
Mn–Mn  7.11–7.11     2             not determined
Mn–Mn  7.21–7.21     2             not determined
Mn–Mn  7.27–7.27     2             not determined
Mn–Mn  7.40–7.40     10            -0.090          0.038
Mn–Mn  7.69–7.70     3             not determined
Mn–Mn  7.81–7.81     2             not determined
Mn–Mn  7.96–7.96     1             not determined
Mn–Mn  8.02–8.02     4             not determined
Mn–Mn  8.08–8.08     1             not determined
Mn–Mn  8.11–8.11     2             not determined
Mn–Mn  8.30–8.30     5             not determined
Mn–Mn  8.58–8.58     2             not determined
Mn–Mn  8.74–8.74     2             not determined

Our DFT code, HSE06, polymorph S16, the lowest order, run in supercell 101/010/002
Crystal: 44 atoms, lattice volume = 1310.858 Å³
Magnetization: 0.0000 μB (231.0000 up, 231.0000 down)
Absolute magnetization: 49.0024 μB (∫|ρ↑−ρ↓|, with the PAW one-centre terms)
E sigma→0 (E₀):  -137383.615074 eV

Our DFT code, HSE06, polymorph S16, a rival (uduuududdd in 101/010/002), run in supercell 101/010/002
Crystal: 44 atoms, lattice volume = 1310.858 Å³
Magnetization: 0.0000 μB (231.0000 up, 231.0000 down)
Absolute magnetization: 49.0045 μB (∫|ρ↑−ρ↓|, with the PAW one-centre terms)
E sigma→0 (E₀):  -137383.614970 eV

That rival above the lowest order, polymorph S16. It is the closest among the orders that fit one supercell with the lowest, kept their moments before the hybrid and differ from it in the fitted pairs' alignments. The hybrid's difference is rounded to a hundredth of a meV
functional  meV a primitive cell
r²SCAN+U    0.071
HSE06       0.050
other orders that lie below that rival in r²SCAN+U and weren't run in HSE06: 2, the nearest within 0.048 meV of the lowest

Classical Monte Carlo on the fitted couplings, without anisotropy, polymorph S16. Those that aren't determined keep the damped fit's own values. The order parameter m is the root of the spins' share in their strongest wavevector, and the other columns are the largest cell's. χ is from the net moment's mean square with nothing subtracted, so in a cell with a net moment it grows with the cell
T (K)  m, 600 spins  m, 1120 spins  m, 4000 spins  C (k_B a spin)  χ (μB/T a spin)  net moment / saturation  wavevector
2.73   0.581         0.710          0.453          1.04            0.0298           0.002                    0.35 0.8 0.75
3.62   0.721         0.544          0.439          1.07            0.0289           0.002                    0.35 0.8 0.5
4.8    0.579         0.540          0.495          0.94            0.033            0.003                    0.35 0.8 0.75
5.94   0.576         0.586          0.455          1.06            0.0344           0.003                    0.35 0.8 0.75
7.88   0.618         0.609          0.417          1.08            0.0337           0.004                    0.35 0.8 0
10     0.503         0.477          0.378          1.18            0.0326           0.004                    0.35 0.8 0.5
12.9   0.519         0.380          0.353          1.30            0.0345           0.005                    0.35 0.8 0
17.2   0.379         0.327          0.257          1.38            0.0323           0.005                    0.35 0.8 0.25
21.2   0.282         0.224          0.137          1.09            0.035            0.006                    0.35 0.8 0
28.2   0.231         0.178          0.103          0.94            0.0373           0.007                    0.4 0.8 0.75
37.4   0.211         0.161          0.091          0.47            0.0352           0.008                    0.5 0.1 0.5

Peaks in that Monte Carlo, polymorph S16
spins  peak of m's variance (K)  maximum of smoothed C (K)  its height (k_B a spin)
600    3.86                      17.2                       1.51
1120   6.91                      17.2                       1.47
4000   9.04                      16                         1.52
peak of m's variance for 8 sets of couplings drawn from the fit's errors, each cooled through half as many temperatures, 600 spins (K): 5.46, 4.51, 8.91, 3.83, 5.41, 3.67, 10.31, 14.62
their standard deviation (K): 3.87
m at the lowest temperature (2 K), from the smallest cell to the largest: 0.606, 0.618, 0.490
the largest cell's strongest wavevector at the 19 temperatures below the peak: 0.35 0.8 0.75 at 12; 0.35 0.8 0 at 3; 0.35 0.8 0.5 at 2; 0.35 0.8 0.25 at 2
its highest m there: 0.513, too low to establish an order with one wavevector

The lowest order after its own relaxation in r²SCAN+U+D4, polymorph S16. A supercell has its own k-mesh, so this energy doesn't compare with the primitive cell's
state         atoms  volume (Å³ an atom)  space group  E (eV)         gap (eV)  moments (μB)
lowest order  44     29.673               Cm           -137667.87119  3.049     Mn |m| 4.42 to 4.58



Our DFT code, the lowest of the runs with spin–orbit coupling, polymorph S16. Fully relativistic potentials give this energy a zero of its own.
Magnetization: |M| = 0.0000 μB,  M = (+0.0000, +0.0000, +0.0000) μB
E sigma→0 (E₀):  -137566.625929 eV
--- Hubbard shell moments (per corrected site; Tr N in electrons; μ in μ_B) ---
  shell 0 (Mn): Tr N=5.2100  μ_S=(-0.3617, +4.0494, +2.4882)  μ_L=(-0.0005, +0.0056, +0.0022)  μ=(-0.3622, +4.0550, +2.4905)
  shell 1 (Mn): Tr N=5.2516  μ_S=(-0.3571, +3.9962, +2.4556)  μ_L=(-0.0003, +0.0060, +0.0041)  μ=(-0.3573, +4.0023, +2.4597)
  shell 2 (Mn): Tr N=5.2053  μ_S=(-0.3624, +4.0556, +2.4921)  μ_L=(-0.0005, +0.0075, +0.0038)  μ=(-0.3629, +4.0631, +2.4959)
  shell 3 (Mn): Tr N=5.2388  μ_S=(+0.3587, -4.0135, -2.4662)  μ_L=(+0.0006, -0.0067, -0.0050)  μ=(+0.3593, -4.0201, -2.4712)
  shell 4 (Mn): Tr N=5.2514  μ_S=(+0.3570, -3.9955, -2.4552)  μ_L=(+0.0005, -0.0075, -0.0042)  μ=(+0.3575, -4.0030, -2.4594)
  (the other shells' lines are left out)



Our DFT code, high-frequency dielectric tensor by linear response in HSE06, polymorph S16, and the hybrid's share of exact exchange
  3.437    0.009   -0.004
  0.009    3.240    0.019
 -0.004    0.019    3.452
3 / trace = 3 / 10.128 = 0.296
Our DFT code warned that the k-mesh looks too coarse for this response.

On the structure relaxed in r2SCAN+EpsX+D4, polymorph S16 (44 atoms, Cm, 29.207 Å³ an atom). The gaps are between the points of a coarse k-mesh, and so are upper limits
method and order                E (eV)         gap (eV)  net moment (μB)  moments (μB)
r2SCAN+EpsX+D4, lowest order    -137648.64658  4.822     0.0              Mn |m| 4.44 to 4.60
r2SCAN+EpsX+D4, parallel spins  -137648.38421  3.92      50.0             Mn |m| 4.48 to 4.60
HSE06+D4, lowest order          -137392.68184  3.445     0.0              Mn |m| 4.36 to 4.54

The lowest order's own cell after that relaxation, and its moments over 0.3 μB, polymorph S16
a =  -2.0533   7.0671   0.0086  (Å; length 7.359)
b =  -8.2232  -0.0038  -0.0077  (Å; length 8.223)
c =  -2.0390  -0.4508  22.1075  (Å; length 22.206)
element  fractional position   moment (μB)
Mn       0.3171 0.6300 0.7974  +4.57
Mn       0.7078 0.9601 0.0819  +4.45
Mn       0.3011 0.1900 0.5698  +4.59
Mn       0.7453 0.1610 0.2355  -4.48
Mn       0.3398 0.8322 0.9664  -4.44
Mn       0.3171 0.1300 0.7974  -4.57
Mn       0.7078 0.4601 0.0819  -4.45
Mn       0.3011 0.6900 0.5698  -4.59
Mn       0.7453 0.6610 0.2355  +4.48
Mn       0.3398 0.3322 0.9664  +4.44

Starting structure, polymorph S21, as r²SCAN+rVV10 relaxed it
atoms  volume (Å³ an atom)
22     29.956

Our DFT code, linear response in r²SCAN+U, polymorph S21, in a first state, with U in = Mn 4.0 eV, cell repeated 2×1×1
Crystal: 44 atoms, lattice volume = 1318.070 Å³
Mn (atom 5 and its equivalents): n₀ = 5.1993, χ₀ = -0.0592 eV⁻¹, χ = -0.0504 eV⁻¹, U = 2.954 eV
Mn (atom 6 and its equivalents): n₀ = 5.1959, χ₀ = -0.0554 eV⁻¹, χ = -0.0482 eV⁻¹, U = 2.671 eV
Mn (atom 7 and its equivalents): n₀ = 5.2105, χ₀ = -0.0603 eV⁻¹, χ = -0.0513 eV⁻¹, U = 2.921 eV
Mn (atom 8 and its equivalents): n₀ = 5.2197, χ₀ = -0.0664 eV⁻¹, χ = -0.0551 eV⁻¹, U = 3.087 eV
Mn (atom 9 and its equivalents): n₀ = 5.2104, χ₀ = -0.0612 eV⁻¹, χ = -0.0517 eV⁻¹, U = 2.996 eV

Our DFT code, linear response in r²SCAN+U, polymorph S21, in the lowest state of the search below, with U in = Mn 2.93 eV, cell repeated 2×1×1
Crystal: 44 atoms, lattice volume = 1318.070 Å³
Mn (atom 5 and its equivalents): n₀ = 5.2237, χ₀ = -0.0701 eV⁻¹, χ = -0.0577 eV⁻¹, U = 3.075 eV
Mn (atom 6 and its equivalents): n₀ = 5.2193, χ₀ = -0.0652 eV⁻¹, χ = -0.0551 eV⁻¹, U = 2.811 eV
Mn (atom 7 and its equivalents): n₀ = 5.2362, χ₀ = -0.0713 eV⁻¹, χ = -0.0586 eV⁻¹, U = 3.039 eV
Mn (atom 8 and its equivalents): n₀ = 5.2469, χ₀ = -0.0789 eV⁻¹, χ = -0.0630 eV⁻¹, U = 3.185 eV
Mn (atom 9 and its equivalents): n₀ = 5.2361, χ₀ = -0.0723 eV⁻¹, χ = -0.0590 eV⁻¹, U = 3.105 eV

U by element, polymorph S21. The U used comes from the state before the last search, as the mean over that element's sites, and the last column is how far it moves when recalculated in that search's lowest state
element  U used (eV)  from             change (eV)
Mn       2.93         linear response  0.11

Occupation-matrix control in r²SCAN+U, polymorph S21, Mn with 5 electrons: 5 of 5 starts converged (the shell has 1 high-spin filling), and the lowest 5 are listed
start                        above lowest (eV an ion)  gap (eV)  moments (μB)
↑ z2 xz yz x2-y2 xy, ↓ none  0.0000                    2.43      Mn |m| 4.45 to 4.55
↑ z2 yz x2-y2 xy, ↓ x2-y2    0.7759                    1.57      Mn |m| 2.74 to 4.55
↑ z2 yz x2-y2 xy, ↓ z2       1.1705                    1.34      Mn |m| 2.74 to 4.55
↑ z2 x2-y2 xy, ↓ z2 xy       2.4409                    2.35      Mn |m| 0.89 to 0.94
↑ z2 x2-y2 xy, ↓ z2 x2-y2    2.4447                    2.42      Mn |m| 0.87 to 0.95

Our DFT code, U-ramping in r²SCAN+U, polymorph S21 (some columns)
ramp step   1: up U = 0.0000 eV  F+E_penalty+E_count = -68834.05150863 eV  (n_scf = 21, accepted)
ramp step   2: up U = 0.2500 eV  F+E_penalty+E_count = -68833.84251649 eV  (n_scf = 11, accepted)
ramp step   3: up U = 0.5000 eV  F+E_penalty+E_count = -68833.63868813 eV  (n_scf = 11, accepted)
ramp step   4: up U = 1.0000 eV  F+E_penalty+E_count = -68833.24604525 eV  (n_scf = 12, accepted)
ramp step   5: up U = 1.5000 eV  F+E_penalty+E_count = -68832.87264411 eV  (n_scf = 12, accepted)
ramp step   6: up U = 2.2500 eV  F+E_penalty+E_count = -68832.34663999 eV  (n_scf = 12, accepted)
ramp step   7: up U = 2.9300 eV  F+E_penalty+E_count = -68831.90290332 eV  (n_scf = 12, accepted)

The routes to the ground state at that U, polymorph S21. Each is named for its start, which the run is free to leave. The fillings tried have the nominal charge's count of electrons, or one within an electron of it. Where none of them beat the state that the search began with, an element's lowest filling is that state's
route                          E (eV)        gap (eV)  moments (μB)
lowest of all                  -68832.01079  2.756     Mn +4.46,+4.54,+4.43,-4.43,-4.43
each element's lowest filling  -68831.9029   2.43      Mn +4.48,+4.55,+4.45,+4.45,+4.45
Our code's search              -68832.01079  2.756     Mn +4.46,+4.54,+4.43,-4.43,-4.43
U-ramping                      -68831.9029   2.43      Mn +4.48,+4.55,+4.45,+4.45,+4.45

Unlike fillings after relaxation of the cell and atoms in r²SCAN+U+D4, polymorph S21. The spin orders are calculated on filling 1
state      atoms  volume (Å³ an atom)  space group  E (eV)        gap (eV)  moments (μB)
filling 1  22     30.871               P1           -68833.79231  2.371     Mn +4.51,+4.58,+4.48,+4.49,+4.48
filling 2  22     30.493               P1           -68827.90528  1.215     Mn +4.49,+4.57,+2.77,+2.81,+2.76

The same in HSE06+D4, polymorph S21
state      E (eV)       gap (eV)  moments (μB)
filling 1  -68696.0562  2.829     Mn +4.48,+4.55,+4.45,+4.45,+4.45
filling 2  -68690.5378  1.753     Mn +4.46,+4.54,+2.76,+2.80,+2.75

The primitive cell to which the supercells and wavevectors below refer, and its spins, polymorph S21
a =   4.2288  -0.0018  -0.0009  (Å; length 4.229)
b =   1.7639  10.2643   0.0182  (Å; length 10.415)
c =   0.0567   3.5096  15.6522  (Å; length 16.041)
element  fractional position   moment (μB)
Mn       0.1748 0.6909 0.1073  +4.51
Mn       0.1151 0.4837 0.9355  +4.58
Mn       0.2802 0.2606 0.5287  +4.48
Mn       0.5431 0.7705 0.8813  +4.49
Mn       0.9273 0.9502 0.4999  +4.48

Collinear spin orders in r²SCAN+U, polymorph S21: the lowest 14 of 54, each against parallel spins in its own supercell (rows of the matrix on the primitive cell)
supercell    spins       above parallel (meV a primitive cell)  gap (eV)
101/010/002  uuuuuddddd  -92.520                                2.98
101/011/002  uuuudddddu  -92.254                                2.95
200/010/001  uddddduuuu  -92.171                                2.97
110/020/001  uddduduuud  -92.094                                2.95
101/010/002  uududddudu  -91.985                                2.98
101/011/002  uuduuddudd  -91.885                                2.93
101/010/002  uuuudddddu  -89.792                                2.98
200/010/001  uddduduuud  -89.641                                2.98
101/011/002  uuuuuddddd  -89.552                                2.94
101/010/002  uuduuddudd  -89.344                                2.97
110/020/001  uddddduuuu  -89.213                                2.94
101/011/002  uududddudu  -89.131                                2.94
101/011/002  udduuduudd  -88.412                                3.12
101/010/002  uduuududdd  -88.227                                3.12

The order that is called the lowest from here on, polymorph S21
uuuuuddddd in 101/010/002

Heisenberg fit, E = −Σ J s·s′ over pairs of unit spins within 7.75 Å, polymorph S21: 54 orders, rms energy 74.692 meV, rms miss of an order that is left out 3.190 meV
pair   distance (Å)  pairs a cell  J (meV)         error (meV)
Mn–Mn  3.46–3.46     1             -9.298          0.551
Mn–Mn  3.69–3.69     1             -8.491          0.667
Mn–Mn  3.89–3.90     2             -4.196          0.295
Mn–Mn  3.92–3.92     1             -7.332          0.450
Mn–Mn  3.98–3.98     1             -5.515          0.555
Mn–Mn  4.23–4.23     5             -3.827          0.078
Mn–Mn  4.36–4.36     1             -4.567          0.623
Mn–Mn  5.26–5.26     1             -1.501          0.973
Mn–Mn  6.19–6.19     1             not determined
Mn–Mn  6.29–6.29     1             0.121           0.352
Mn–Mn  6.42–6.42     1             0.131           0.345
Mn–Mn  6.69–6.69     1             0.079           0.333
Mn–Mn  6.79–6.79     1             not determined
Mn–Mn  6.89–6.89     1             not determined
Mn–Mn  7.00–7.00     1             -0.234          0.301
Mn–Mn  7.09–7.09     1             not determined
Mn–Mn  7.15–7.15     1             not determined
Mn–Mn  7.22–7.22     2             -0.862          0.232
Mn–Mn  7.38–7.38     2             -0.112          0.194
Mn–Mn  7.55–7.55     1             not determined
Mn–Mn  7.58–7.58     1             not determined
Mn–Mn  7.64–7.64     1             not determined

Our DFT code, HSE06, polymorph S21, the lowest order, run in supercell 101/010/002
Crystal: 44 atoms, lattice volume = 1358.338 Å³
Magnetization: 0.0000 μB (231.0000 up, 231.0000 down)
Absolute magnetization: 49.2901 μB (∫|ρ↑−ρ↓|, with the PAW one-centre terms)
E sigma→0 (E₀):  -137383.991173 eV

Our DFT code, HSE06, polymorph S21, a rival (uududddudu in 101/010/002), run in supercell 101/010/002
Crystal: 44 atoms, lattice volume = 1358.338 Å³
Magnetization: 0.0000 μB (231.0000 up, 231.0000 down)
Absolute magnetization: 49.3102 μB (∫|ρ↑−ρ↓|, with the PAW one-centre terms)
E sigma→0 (E₀):  -137383.989900 eV


Classical Monte Carlo on the fitted couplings, without anisotropy, polymorph S21. Those that aren't determined keep the damped fit's own values. The order parameter m is the root of the spins' share in their strongest wavevector, and the other columns are the largest cell's. χ is from the net moment's mean square with nothing subtracted, so in a cell with a net moment it grows with the cell
T (K)  m, 400 spins  m, 1680 spins  m, 4320 spins  C (k_B a spin)  χ (μB/T a spin)  net moment / saturation  wavevector
2      0.554         0.553          0.653          1.00            0.028            0.002                    0.444 0.25 0.333
3.61   0.494         0.505          0.564          1.04            0.0321           0.002                    0.444 0.25 0.333
4.8    0.424         0.299          0.281          1.43            0.0318           0.003                    0.444 0.25 0.333
5.93   0.358         0.258          0.195          1.18            0.0349           0.003                    0.444 0.25 0.333
7.87   0.330         0.199          0.136          0.93            0.0324           0.003                    0.444 0.375 0.5
10     0.300         0.175          0.119          1.06            0.0298           0.004                    0.5 0.5 0.333

Peaks in that Monte Carlo, polymorph S21
spins  peak of m's variance (K)  maximum of smoothed C (K)  its height (k_B a spin)
400    3.35                      5.15                       1.31
1680   4.1                       3.37                       1.18
4320   4.73                      4.8                        1.31
peak of m's variance for 8 sets of couplings drawn from the fit's errors, each cooled through half as many temperatures, 400 spins (K): 4.7, 8.2, 8.08, 8.06, 6.71, 6.01, 14.48, 7.34
their standard deviation (K): 2.9
m at the lowest temperature (2 K), from the smallest cell to the largest: 0.554, 0.553, 0.653
the largest cell's strongest wavevector at the 8 temperatures below the peak: 0.444 0.25 0.333 at 8
its highest m there: 0.653, too low to establish an order with one wavevector

The lowest order after its own relaxation in r²SCAN+U+D4, polymorph S21. A supercell has its own k-mesh, so this energy doesn't compare with the primitive cell's
state         atoms  volume (Å³ an atom)  space group  E (eV)         gap (eV)  moments (μB)
lowest order  44     30.765               P1           -137667.79254  3.003     Mn |m| 4.44 to 4.56



Our DFT code, the lowest of the runs with spin–orbit coupling, polymorph S21. Fully relativistic potentials give this energy a zero of its own.
Magnetization: |M| = 0.0000 μB,  M = (+0.0000, +0.0000, -0.0000) μB
E sigma→0 (E₀):  -137566.659161 eV
--- Hubbard shell moments (per corrected site; Tr N in electrons; μ in μ_B) ---
  shell 0 (Mn): Tr N=5.2269  μ_S=(+4.5095, -1.3943, -0.3625)  μ_L=(+0.0070, -0.0038, -0.0002)  μ=(+4.5166, -1.3981, -0.3627)
  shell 1 (Mn): Tr N=5.2178  μ_S=(+4.5286, -1.4000, -0.3641)  μ_L=(+0.0073, -0.0020, -0.0007)  μ=(+4.5358, -1.4021, -0.3648)
  shell 2 (Mn): Tr N=5.2353  μ_S=(+4.5072, -1.3933, -0.3624)  μ_L=(+0.0090, -0.0016, -0.0004)  μ=(+4.5162, -1.3949, -0.3628)
  shell 3 (Mn): Tr N=5.2548  μ_S=(+4.4781, -1.3842, -0.3603)  μ_L=(+0.0069, -0.0016, -0.0008)  μ=(+4.4850, -1.3859, -0.3610)
  shell 4 (Mn): Tr N=5.2381  μ_S=(+4.5009, -1.3916, -0.3619)  μ_L=(+0.0072, -0.0026, -0.0005)  μ=(+4.5081, -1.3942, -0.3624)
  (the other shells' lines are left out)



Our DFT code, high-frequency dielectric tensor by linear response in HSE06, polymorph S21, and the hybrid's share of exact exchange
  3.359   -0.017   -0.007
 -0.017    3.191    0.019
 -0.007    0.019    3.163
3 / trace = 3 / 9.713 = 0.309
Our DFT code warned that the k-mesh looks too coarse for this response.

On the structure relaxed in r2SCAN+EpsX+D4, polymorph S21 (44 atoms, P1, 30.308 Å³ an atom). The gaps are between the points of a coarse k-mesh, and so are upper limits
method and order                E (eV)         gap (eV)  net moment (μB)  moments (μB)
r2SCAN+EpsX+D4, lowest order    -137647.61929  4.85      0.0              Mn |m| 4.46 to 4.58
r2SCAN+EpsX+D4, parallel spins  -137647.3431   4.231     50.0             Mn |m| 4.49 to 4.59
HSE06+D4, lowest order          -137392.77762  3.407     0.0              Mn |m| 4.38 to 4.51

The lowest order's own cell after that relaxation, and its moments over 0.3 μB, polymorph S21
a =   8.3774  -0.0021  -0.0017  (Å; length 8.377)
b =  -1.7489 -10.2170  -0.0073  (Å; length 10.366)
c =   4.1318  -3.4779 -15.5830  (Å; length 16.492)
element  fractional position   moment (μB)
Mn       0.1403 0.3102 0.8928  +4.50
Mn       0.5206 0.5139 0.0648  +4.58
Mn       0.4043 0.7400 0.4715  +4.48
Mn       0.7147 0.2321 0.1182  +4.46
Mn       0.7160 0.0492 0.4997  +4.48
Mn       0.6402 0.3102 0.8928  -4.50
Mn       0.0206 0.5139 0.0648  -4.58
Mn       0.9043 0.7400 0.4715  -4.48
Mn       0.2147 0.2321 0.1182  -4.46
Mn       0.2160 0.0492 0.4997  -4.48

Starting structure, polymorph S8, as r²SCAN+rVV10 relaxed it
atoms  volume (Å³ an atom)
22     29.733

Our DFT code, linear response in r²SCAN+U, polymorph S8, in a first state, with U in = Mn 4.0 eV, cell repeated 2×1×1
Crystal: 44 atoms, lattice volume = 1308.271 Å³
Mn (atom 5 and its equivalents): n₀ = 5.1883, χ₀ = -0.0592 eV⁻¹, χ = -0.0504 eV⁻¹, U = 2.932 eV
Mn (atom 6 and its equivalents): n₀ = 5.1877, χ₀ = -0.0512 eV⁻¹, χ = -0.0452 eV⁻¹, U = 2.579 eV
Mn (atom 7 and its equivalents): n₀ = 5.2165, χ₀ = -0.0648 eV⁻¹, χ = -0.0543 eV⁻¹, U = 2.961 eV
Mn (atom 8 and its equivalents): n₀ = 5.1863, χ₀ = -0.0500 eV⁻¹, χ = -0.0444 eV⁻¹, U = 2.516 eV
Mn (atom 9 and its equivalents): n₀ = 5.1939, χ₀ = -0.0566 eV⁻¹, χ = -0.0486 eV⁻¹, U = 2.892 eV

Our DFT code, linear response in r²SCAN+U, polymorph S8, in the lowest state of the search below, with U in = Mn 2.78 eV, cell repeated 2×1×1
Crystal: 44 atoms, lattice volume = 1308.271 Å³
Mn (atom 5 and its equivalents): n₀ = 5.2164, χ₀ = -0.0726 eV⁻¹, χ = -0.0594 eV⁻¹, U = 3.065 eV
Mn (atom 6 and its equivalents): n₀ = 5.2129, χ₀ = -0.0613 eV⁻¹, χ = -0.0524 eV⁻¹, U = 2.750 eV
Mn (atom 7 and its equivalents): n₀ = 5.2471, χ₀ = -0.0786 eV⁻¹, χ = -0.0632 eV⁻¹, U = 3.082 eV
Mn (atom 8 and its equivalents): n₀ = 5.2113, χ₀ = -0.0597 eV⁻¹, χ = -0.0514 eV⁻¹, U = 2.685 eV
Mn (atom 9 and its equivalents): n₀ = 5.2217, χ₀ = -0.0687 eV⁻¹, χ = -0.0569 eV⁻¹, U = 3.026 eV

U by element, polymorph S8. The U used comes from the state before the last search, as the mean over that element's sites, and the last column is how far it moves when recalculated in that search's lowest state
element  U used (eV)  from             change (eV)
Mn       2.78         linear response  0.14

Occupation-matrix control in r²SCAN+U, polymorph S8, Mn with 5 electrons: 5 of 5 starts converged (the shell has 1 high-spin filling), and the lowest 5 are listed
start                        above lowest (eV an ion)  gap (eV)  moments (μB)
↑ z2 xz yz x2-y2 xy, ↓ none  0.0000                    2.20      Mn |m| 4.47 to 4.58
↑ xz yz x2-y2 xy, ↓ xy       0.7881                    1.36      Mn |m| 2.85 to 4.50
↑ xz yz x2-y2 xy, ↓ xz       0.9558                    0.62      Mn |m| 2.96 to 4.50
↑ xz yz xy, ↓ yz xy          2.4409                    2.16      Mn |m| 0.88 to 0.95
↑ xz yz xy, ↓ xz xy          2.4409                    2.15      Mn |m| 0.88 to 0.95

Our DFT code, U-ramping in r²SCAN+U, polymorph S8 (some columns)
ramp step   1: up U = 0.0000 eV  F+E_penalty+E_count = -68833.92379975 eV  (n_scf = 23, accepted)
ramp step   2: up U = 0.2500 eV  F+E_penalty+E_count = -68833.72994882 eV  (n_scf = 11, accepted)
ramp step   3: up U = 0.5000 eV  F+E_penalty+E_count = -68833.54084298 eV  (n_scf = 11, accepted)
ramp step   4: up U = 1.0000 eV  F+E_penalty+E_count = -68833.17643951 eV  (n_scf = 12, accepted)
ramp step   5: up U = 1.5000 eV  F+E_penalty+E_count = -68832.82975015 eV  (n_scf = 12, accepted)
ramp step   6: up U = 2.2500 eV  F+E_penalty+E_count = -68832.34114632 eV  (n_scf = 12, accepted)
ramp step   7: up U = 2.7800 eV  F+E_penalty+E_count = -68832.01733148 eV  (n_scf = 12, accepted)

The routes to the ground state at that U, polymorph S8. Each is named for its start, which the run is free to leave. The fillings tried have the nominal charge's count of electrons, or one within an electron of it. Where none of them beat the state that the search began with, an element's lowest filling is that state's
route                          E (eV)        gap (eV)  moments (μB)
lowest of all                  -68832.13488  2.787     Mn +4.48,+4.56,-4.44,+4.57,-4.47
each element's lowest filling  -68832.01733  2.203     Mn +4.51,+4.57,+4.47,+4.58,+4.49
Our code's search              -68832.13488  2.787     Mn +4.48,+4.56,-4.44,+4.57,-4.47
U-ramping                      -68832.01733  2.203     Mn +4.51,+4.57,+4.47,+4.58,+4.49

The state that goes on, after relaxation of the cell and atoms in r²SCAN+U+D4, polymorph S8
state      atoms  volume (Å³ an atom)  space group  E (eV)        gap (eV)  moments (μB)
filling 1  22     30.523               Cm           -68833.90899  2.12      Mn +4.54,+4.60,+4.49,+4.61,+4.52

The primitive cell to which the supercells and wavevectors below refer, and its spins, polymorph S8
a =  -0.0001  -4.2110  -0.0001  (Å; length 4.211)
b = -10.8897   2.1053  -0.0208  (Å; length 11.091)
c =  -4.0780   2.1051 -14.6516  (Å; length 15.353)
element  fractional position   moment (μB)
Mn       0.1847 0.5840 0.7871  +4.54
Mn       0.9215 0.2886 0.5559  +4.60
Mn       0.5953 0.5839 0.6081  +4.49
Mn       0.3448 0.6204 0.0689  +4.61
Mn       0.6602 0.3213 0.9994  +4.52

Collinear spin orders in r²SCAN+U, polymorph S8: the lowest 14 of 42, each against parallel spins in its own supercell (rows of the matrix on the primitive cell)
supercell    spins       above parallel (meV a primitive cell)  gap (eV)
101/010/002  uuduuudddd  -99.550                                2.70
101/010/002  uudududddu  -99.511                                2.71
100/010/001  uudud       -98.161                                2.67
100/020/001  uududddudu  -98.071                                2.78
100/010/001  uuddd       -95.212                                2.77
100/010/001  uddud       -92.157                                2.75
100/020/001  uddudduudu  -92.113                                2.76
101/010/002  uduuududdd  -89.805                                2.96
101/010/002  uduudduddu  -89.611                                2.96
101/010/002  udduuduudd  -89.583                                2.97
100/010/001  udddd       -88.961                                2.62
101/010/002  uuuuuddddd  -88.756                                3.03
101/010/002  uuuudddddu  -88.573                                3.04
101/010/002  uuduuddudd  -88.543                                3.04

The order that is called the lowest from here on, polymorph S8
uuduuudddd in 101/010/002

Heisenberg fit, E = −Σ J s·s′ over pairs of unit spins within 8.25 Å, polymorph S8: 42 orders, rms energy 72.908 meV, rms miss of an order that is left out 3.648 meV
pair   distance (Å)  pairs a cell  J (meV)         error (meV)
Mn–Mn  3.44–3.44     2             -18.096         0.368
Mn–Mn  4.10–4.10     2             -1.521          0.298
Mn–Mn  4.21–4.21     5             -3.751          0.099
Mn–Mn  4.24–4.25     4             -2.160          0.239
Mn–Mn  4.41–4.41     1             -0.864          0.476
Mn–Mn  5.37–5.37     1             0.077           0.438
Mn–Mn  5.87–5.87     1             -0.207          0.398
Mn–Mn  6.09–6.10     2             0.061           0.227
Mn–Mn  6.82–6.82     2             -0.100          0.186
Mn–Mn  6.88–6.88     2             not determined
Mn–Mn  7.17–7.17     2             not determined
Mn–Mn  7.22–7.23     4             not determined
Mn–Mn  7.31–7.32     4             not determined
Mn–Mn  7.42–7.43     3             not determined
Mn–Mn  7.50–7.50     1             not determined
Mn–Mn  7.61–7.61     2             not determined
Mn–Mn  7.82–7.82     2             not determined
Mn–Mn  8.10–8.10     1             not determined

Our DFT code, HSE06, polymorph S8, the lowest order, run in supercell 101/010/002
Crystal: 44 atoms, lattice volume = 1343.021 Å³
Magnetization: 0.0000 μB (231.0000 up, 231.0000 down)
Absolute magnetization: 49.2213 μB (∫|ρ↑−ρ↓|, with the PAW one-centre terms)
E sigma→0 (E₀):  -137383.798298 eV

Our DFT code, HSE06, polymorph S8, a rival (uudududddu in 101/010/002), run in supercell 101/010/002
Crystal: 44 atoms, lattice volume = 1343.021 Å³
Magnetization: 0.0000 μB (231.0000 up, 231.0000 down)
Absolute magnetization: 49.2201 μB (∫|ρ↑−ρ↓|, with the PAW one-centre terms)
E sigma→0 (E₀):  -137383.798245 eV

That rival above the lowest order, polymorph S8. It is the closest among the orders that fit one supercell with the lowest, kept their moments before the hybrid and differ from it in the fitted pairs' alignments. The hybrid's difference is rounded to a hundredth of a meV
functional  meV a primitive cell
r²SCAN+U    0.039
HSE06       0.030

Classical Monte Carlo on the fitted couplings, without anisotropy, polymorph S8. Those that aren't determined keep the damped fit's own values. The order parameter m is the root of the spins' share in their strongest wavevector, and the other columns are the largest cell's. χ is from the net moment's mean square with nothing subtracted, so in a cell with a net moment it grows with the cell
T (K)  m, 400 spins  m, 1680 spins  m, 4800 spins  C (k_B a spin)  χ (μB/T a spin)  net moment / saturation  wavevector
2      0.411         0.269          0.225          1.00            0.0454           0.002                    0.45 0.75 0
4.72   0.371         0.231          0.156          1.01            0.0402           0.003                    0.45 0.75 0.667
5.84   0.368         0.207          0.139          1.06            0.0403           0.003                    0 0.25 0

Peaks in that Monte Carlo, polymorph S8
spins  peak of m's variance (K)  maximum of smoothed C (K)  its height (k_B a spin)
400    5.48                      5                          1.10
1680   6.62                      3.82                       1.20
4800   2.88                      3.82                       1.20
peak of m's variance for 8 sets of couplings drawn from the fit's errors, each cooled through half as many temperatures, 400 spins (K): 4.39, 5.42, 4.81, 4.32, 4.47, 4.65, 5.16, 5.59
their standard deviation (K): 0.49
m at the lowest temperature (2 K), from the smallest cell to the largest: 0.411, 0.269, 0.225
the largest cell's strongest wavevector at the 1 temperatures below the peak: 0.45 0.75 0 at 1
its highest m there: 0.225, too low to establish an order with one wavevector

The lowest order after its own relaxation in r²SCAN+U+D4, polymorph S8. A supercell has its own k-mesh, so this energy doesn't compare with the primitive cell's
state         atoms  volume (Å³ an atom)  space group  E (eV)         gap (eV)  moments (μB)
lowest order  44     30.397               Cm           -137668.05381  2.726     Mn |m| 4.46 to 4.60

